# Searches of neighbouring compositions: CrGaS3O12

DFT here is VASP in r²SCAN+rVV10. “The potential” is a learned interatomic potential.

CrGaS4O15, as DFT relaxed it:
P1; a 4.754, b 6.122, c 9.080, α 92.3, β 101.8, γ 95.1
Cr 0.097 0.176 0.919
Ga 0.508 0.630 0.589
S 0.116 0.675 0.830
S 0.716 0.261 0.160
S 0.925 0.650 0.360
S 0.495 0.132 0.680
O 0.703 0.085 0.816
O 0.599 0.325 0.608
O 0.005 0.484 0.901
O 0.124 0.528 0.467
O 0.905 0.726 0.696
O 0.035 0.859 0.327
O 0.871 0.513 0.200
O 0.636 0.174 0.288
O 0.219 0.170 0.724
O 0.639 0.631 0.398
O 0.449 0.943 0.571
O 0.387 0.631 0.784
O 0.946 0.158 0.106
O 0.175 0.864 0.942
O 0.482 0.300 0.034
Cr has 6 O at 1.94–1.99 Å; Ga has 6 O at 1.95–1.97 Å; S has 4 O at 1.41–1.64 Å.

The relaxation of CrGaS4O15 on the coarser k-mesh, printed by the script:
step   energy/eV  volume/Å³  force/(eV/Å)  pressure/GPa  cycles
   1  -178.72703    258.239        0.3692         1.907      24
   2   -178.7238    253.096        0.3852          2.67      12
   3  -178.75518    257.043        0.1141        -0.358      16
   4  -178.75592    257.121         0.078        -0.267      14
   5  -178.75993    257.105        0.0423          0.14      10
   6  -178.76018    257.188        0.0148         0.031      10

VASP's OSZICAR for CrGaS4O15, on the final 5×4×3 k-mesh:
       N       E                     dE             d eps       ncg     rms          rms(c)
DAV:   1     0.258644230360E+04    0.25864E+04   -0.72115E+04 12756   0.185E+03
DAV:   2     0.184840622147E+03   -0.24016E+04   -0.22146E+04 18479   0.978E+02
DAV:   3    -0.223689857733E+03   -0.40853E+03   -0.39607E+03 21216   0.384E+02
DAV:   4    -0.246839553181E+03   -0.23150E+02   -0.22592E+02 20968   0.101E+02
DAV:   5    -0.247931712819E+03   -0.10922E+01   -0.10555E+01 19904   0.192E+01
DAV:   6    -0.248036784992E+03   -0.10507E+00   -0.10238E+00 21144   0.679E+00    0.369E+01
DAV:   7    -0.182005455552E+03    0.66031E+02   -0.40603E+01 21888   0.555E+01    0.213E+01
DAV:   8    -0.178943755933E+03    0.30617E+01   -0.10142E+01 22544   0.231E+01    0.139E+01
DAV:   9    -0.178419505014E+03    0.52425E+00   -0.46406E+00 23224   0.150E+01    0.817E+00
DAV:  10    -0.178723517662E+03   -0.30401E+00   -0.80042E-01 21344   0.106E+01    0.283E+00
DAV:  11    -0.178761591705E+03   -0.38074E-01   -0.10792E-01 22560   0.289E+00    0.113E+00
DAV:  12    -0.178761054763E+03    0.53694E-03   -0.47861E-02 22400   0.314E+00    0.601E-01
DAV:  13    -0.178762355887E+03   -0.13011E-02   -0.10405E-02 22568   0.902E-01    0.363E-01
DAV:  14    -0.178762667771E+03   -0.31188E-03   -0.16504E-03 21528   0.293E-01    0.262E-01
DAV:  15    -0.178762627527E+03    0.40244E-04   -0.44639E-04 23144   0.151E-01    0.160E-01
DAV:  16    -0.178762616739E+03    0.10788E-04   -0.27491E-04 21824   0.139E-01    0.116E-01
DAV:  17    -0.178762476205E+03    0.14053E-03   -0.94143E-05 20848   0.601E-02    0.441E-02
DAV:  18    -0.178762438455E+03    0.37751E-04   -0.90632E-05 21408   0.879E-02    0.276E-02
DAV:  19    -0.178762411725E+03    0.26729E-04   -0.48689E-06 11088   0.239E-02    0.765E-03
DAV:  20    -0.178762412069E+03   -0.34393E-06   -0.26292E-06 10568   0.239E-02
   1 F= -.17876241E+03 E0= -.17876241E+03  d E =-.278146E-18  mag=     3.0000

CrGaS2O9, as DFT relaxed it:
C2; a 12.558, b 6.256, c 9.701, α 90.0, β 129.6, γ 90.0
Cr 4c 0.449 0.505 0.098
Ga 4c 0.704 0.988 0.653
S 4c 0.608 0.002 0.876
S 4c 0.668 0.493 0.537
O 4c 0.575 0.984 0.697
O 4c 0.286 0.977 0.536
O 4c 0.257 0.510 0.020
O 4c 0.334 0.299 0.380
O 4c 0.454 0.821 0.102
O 4c 0.120 0.002 0.142
O 4c 0.693 0.673 0.651
O 4c 0.537 0.522 0.358
O 4c 0.460 0.191 0.124
Cr has 6 O at 1.90–2.01 Å; Ga has 5 O at 1.80–1.98 Å; S has 4 O at 1.46–1.52 Å.

The relaxation of CrGaS2O9 on the coarser k-mesh, printed by the script:
step   energy/eV  volume/Å³  force/(eV/Å)  pressure/GPa  cycles
   1  -235.84262    295.026        0.3491         1.741      28
   2  -235.82783    289.154        0.3374         3.148      13
   3  -235.87678    293.635        0.0381         -0.11      17

VASP's OSZICAR for CrGaS2O9, on the final 5×4×3 k-mesh:
       N       E                     dE             d eps       ncg     rms          rms(c)
DAV:   1     0.419167274271E+04    0.41917E+04   -0.90644E+04 16296   0.208E+03
DAV:   2     0.536754939405E+03   -0.36549E+04   -0.34654E+04 20100   0.103E+03
DAV:   3    -0.246014517112E+03   -0.78277E+03   -0.73436E+03 27440   0.478E+02
DAV:   4    -0.324594894104E+03   -0.78580E+02   -0.76499E+02 30160   0.187E+02
DAV:   5    -0.328615941399E+03   -0.40210E+01   -0.37973E+01 28608   0.356E+01
DAV:   6    -0.329037286538E+03   -0.42135E+00   -0.40444E+00 30248   0.106E+01    0.463E+01
DAV:   7    -0.239197996667E+03    0.89839E+02   -0.10923E+02 28248   0.733E+01    0.249E+01
DAV:   8    -0.236123784431E+03    0.30742E+01   -0.15339E+01 28984   0.266E+01    0.174E+01
DAV:   9    -0.235431684235E+03    0.69210E+00   -0.68806E+00 30240   0.175E+01    0.104E+01
DAV:  10    -0.235791084523E+03   -0.35940E+00   -0.13854E+00 28512   0.111E+01    0.468E+00
DAV:  11    -0.235875651630E+03   -0.84567E-01   -0.26647E-01 28304   0.448E+00    0.129E+00
DAV:  12    -0.235878475762E+03   -0.28241E-02   -0.89752E-02 28552   0.319E+00    0.785E-01
DAV:  13    -0.235879514069E+03   -0.10383E-02   -0.11391E-02 29768   0.827E-01    0.641E-01
DAV:  14    -0.235879916686E+03   -0.40262E-03   -0.25651E-03 30112   0.344E-01    0.623E-01
DAV:  15    -0.235879838490E+03    0.78196E-04   -0.87880E-04 29904   0.167E-01    0.437E-01
DAV:  16    -0.235879566955E+03    0.27153E-03   -0.55978E-04 28672   0.156E-01    0.212E-01
DAV:  17    -0.235879419039E+03    0.14792E-03   -0.21446E-04 27668   0.785E-02    0.101E-01
DAV:  18    -0.235879365124E+03    0.53915E-04   -0.66532E-05 23040   0.475E-02    0.845E-02
DAV:  19    -0.235879242105E+03    0.12302E-03   -0.33667E-05 19984   0.414E-02    0.865E-03
DAV:  20    -0.235879273161E+03   -0.31056E-04   -0.89135E-06 15408   0.351E-02    0.304E-02
DAV:  21    -0.235879237313E+03    0.35848E-04   -0.37784E-06 13528   0.266E-02    0.266E-03
DAV:  22    -0.235879245800E+03   -0.84866E-05   -0.22700E-06 13536   0.261E-02    0.588E-03
DAV:  23    -0.235879241711E+03    0.40890E-05   -0.17518E-06 13536   0.175E-02
   1 F= -.23587924E+03 E0= -.23587924E+03  d E =-.111728E-18  mag=     6.0000

SO3, as DFT relaxed it:
P21/c; a 6.049, b 4.029, c 8.840, α 90.0, β 109.8, γ 90.0
S 4e 0.319 0.524 0.205
O 4e 0.787 0.304 0.940
O 4e 0.202 0.147 0.794
O 4e 0.497 0.726 0.836
S has 4 O at 1.41–1.63 Å.

The relaxation of SO3 on the coarser k-mesh, printed by the script:
step   energy/eV  volume/Å³  force/(eV/Å)  pressure/GPa  cycles
   1  -118.92251    214.047        0.2472        -1.135       9
   2  -118.93753    209.793        0.2448        -0.863      11
   3  -118.95016    202.683        0.0445         -0.02      11
   4  -118.95077    202.613        0.0092         -0.06      10

VASP's OSZICAR for SO3, on the final 6×4×3 k-mesh:
       N       E                     dE             d eps       ncg     rms          rms(c)
DAV:   1    -0.119003082777E+03   -0.11900E+03   -0.23552E+00  5402   0.172E+01    0.191E+00
DAV:   2    -0.118947590668E+03    0.55492E-01   -0.22400E-01  5824   0.368E+00    0.140E+00
DAV:   3    -0.118950010397E+03   -0.24197E-02   -0.46090E-02  5918   0.125E+00    0.947E-01
DAV:   4    -0.118951184773E+03   -0.11744E-02   -0.79509E-03  6344   0.914E-01    0.197E-01
DAV:   5    -0.118950331624E+03    0.85315E-03   -0.31835E-03  6104   0.633E-01    0.461E-02
DAV:   6    -0.118950333959E+03   -0.23349E-05   -0.36402E-04  5264   0.135E-01    0.338E-02
DAV:   7    -0.118950338743E+03   -0.47841E-05   -0.29320E-05  5104   0.400E-02
   1 F= -.11895034E+03 E0= -.11895034E+03  d E =-.764413E-18

Ga2O3, as DFT relaxed it:
C2/m; a 12.222, b 3.039, c 5.808, α 90.0, β 103.8, γ 90.0
Ga 4i 0.341 0.000 0.686
Ga 4i 0.409 0.500 0.205
O 4i 0.004 0.500 0.745
O 4i 0.327 0.500 0.438
O 4i 0.166 0.000 0.109
Ga has 4 or 6 O at 1.83–2.07 Å.

The relaxation of Ga2O3 on the coarser k-mesh, printed by the script:
step  energy/eV  volume/Å³  force/(eV/Å)  pressure/GPa  cycles
   1  -99.74777     105.05        0.0953        -0.408      17
   2  -99.74947    104.726        0.0122         0.022      13

VASP's OSZICAR for Ga2O3, on the final 8×4×4 k-mesh:
       N       E                     dE             d eps       ncg     rms          rms(c)
DAV:   1    -0.997614120485E+02   -0.99761E+02   -0.30247E+00  9912   0.237E+01    0.363E+00
DAV:   2    -0.997462202522E+02    0.15192E-01   -0.45329E-01  9901   0.142E+01    0.289E+00
DAV:   3    -0.997534266805E+02   -0.72064E-02   -0.11976E-01  9965   0.482E+00    0.223E+00
DAV:   4    -0.997522765516E+02    0.11501E-02   -0.33390E-02 10845   0.389E+00    0.597E-01
DAV:   5    -0.997512183914E+02    0.10582E-02   -0.89449E-03 10850   0.184E+00    0.139E-01
DAV:   6    -0.997517642633E+02   -0.54587E-03   -0.28336E-03 10056   0.416E-01    0.154E-01
DAV:   7    -0.997512888261E+02    0.47544E-03   -0.20576E-04 10426   0.202E-01    0.132E-01
DAV:   8    -0.997514506843E+02   -0.16186E-03   -0.54677E-05 10429   0.944E-02    0.755E-02
DAV:   9    -0.997514993054E+02   -0.48621E-04   -0.34409E-05  9304   0.106E-01    0.369E-02
DAV:  10    -0.997515338468E+02   -0.34541E-04   -0.81272E-06  7008   0.274E-02    0.173E-02
DAV:  11    -0.997515446838E+02   -0.10837E-04   -0.13811E-06  5772   0.352E-02    0.903E-03
DAV:  12    -0.997515434160E+02    0.12678E-05   -0.79443E-07  5855   0.233E-02
   1 F= -.99751543E+02 E0= -.99751543E+02  d E =-.266700E-24

The lowest states of the two searches for Cr2Ga2S5O21, in the potential:
group  atoms  Å³/atom  meV/atom
P1        30    12.29       0.0
P1        60    12.27       0.2
P1        30    12.26       0.3
P1        60    12.27       0.6
P1        60    12.25       0.7
P1        30    12.26       1.2
P1        60    12.84     133.3
P1        60    13.63     133.8
P1        60    13.05     134.1
P1        60    13.40     135.2
P1        60    13.58     135.9
P1        60    13.28     136.8

The lowest of them:
P1; a 7.461, b 7.615, c 7.842, α 107.0, β 117.6, γ 92.8
Cr 0.590 0.546 0.475
Cr 0.880 0.562 0.267
Ga 0.315 0.954 0.048
Ga 0.012 0.329 0.592
S 0.950 0.611 0.908
S 0.176 0.244 0.301
S 0.449 0.325 0.023
S 0.288 0.703 0.649
S 0.696 0.900 0.399
O 0.632 0.393 0.012
O 0.093 0.752 0.527
O 0.096 0.168 0.412
O 0.989 0.423 0.835
O 0.085 0.746 0.892
O 0.063 0.386 0.240
O 0.254 0.527 0.681
O 0.496 0.175 0.112
O 0.266 0.248 0.820
O 0.404 0.855 0.852
O 0.401 0.316 0.429
O 0.733 0.608 0.773
O 0.995 0.664 0.118
O 0.131 0.088 0.112
O 0.401 0.690 0.539
O 0.422 0.483 0.168
O 0.816 0.455 0.438
O 0.473 0.907 0.288
O 0.743 0.783 0.245
O 0.726 0.809 0.547
O 0.819 0.091 0.509
Cr has 6 O at 1.95–2.03 Å; Ga has 5 or 6 O at 1.85–2.19 Å; S has 4 O at 1.45–1.49 Å.

The lowest states of the two searches for CrGaS4O15, in the potential:
group  atoms  Å³/atom  meV/atom
P1        21    12.30       0.0
P1        21    12.30       0.0
P1        42    12.29       0.2
P1        42    12.29       0.2
P1        42    12.29       0.3
P1        42    12.28       0.4
P-1       42    12.16       0.5
P1        21    12.28       0.7
P1        21    12.28       0.7
P1        42    12.17       1.3
P1        42    12.34       2.0
P1        42    12.33       2.0

The lowest of them:
P1; a 4.774, b 6.126, c 9.083, α 93.0, β 102.0, γ 94.8
Cr 0.100 0.177 0.919
Ga 0.505 0.629 0.588
S 0.115 0.675 0.829
S 0.720 0.263 0.160
S 0.922 0.650 0.361
S 0.495 0.132 0.679
O 0.708 0.090 0.814
O 0.589 0.323 0.606
O 0.015 0.486 0.903
O 0.124 0.531 0.465
O 0.899 0.720 0.697
O 0.026 0.859 0.329
O 0.867 0.513 0.201
O 0.643 0.177 0.288
O 0.223 0.167 0.725
O 0.640 0.627 0.400
O 0.451 0.940 0.571
O 0.382 0.633 0.780
O 0.950 0.162 0.106
O 0.173 0.866 0.940
O 0.485 0.296 0.035
Cr has 6 O at 1.93–1.98 Å; Ga has 6 O at 1.94–1.96 Å; S has 4 O at 1.40–1.62 Å.

The lowest states of the two searches for CrGaS2O9, in the potential:
group  atoms  Å³/atom  meV/atom
C2        26    11.35       0.0
C2        26    11.35       0.0
C2/m      26    11.37       0.1
P1        26    11.03       7.5
P1        26    11.03       7.5
C2        26    10.95       7.6
C2        26    10.95       7.6
P1        26    11.01       8.0
P1        26    11.01       8.0
P1        26    11.64      18.7
Cm        26    11.29      21.1
Cm        26    11.29      21.1

The lowest of them:
C2; a 12.555, b 6.248, c 9.705, α 90.0, β 129.2, γ 90.0
Cr 4c 0.448 0.505 0.098
Ga 4c 0.708 0.989 0.657
S 4c 0.610 0.001 0.877
S 4c 0.668 0.493 0.536
O 4c 0.580 0.985 0.701
O 4c 0.286 0.980 0.533
O 4c 0.258 0.508 0.022
O 4c 0.333 0.299 0.380
O 4c 0.452 0.820 0.104
O 4c 0.119 0.001 0.140
O 4c 0.691 0.674 0.647
O 4c 0.539 0.518 0.358
O 4c 0.457 0.190 0.123
Cr has 6 O at 1.90–2.00 Å; Ga has 5 O at 1.79–1.98 Å; S has 4 O at 1.45–1.51 Å.

The lowest of them:
P-1; a 7.711, b 10.560, c 10.575, α 110.6, β 107.8, γ 98.1
Cr 2i 0.812 0.444 0.881
Ga 2i 0.765 0.923 0.169
Ga 2i 0.646 0.797 0.622
Ga 2i 0.147 0.501 0.763
S 2i 0.598 0.683 0.872
S 2i 0.370 0.271 0.719
S 2i 0.065 0.793 0.775
S 2i 0.748 0.404 0.551
S 2i 0.838 0.103 0.721
O 2i 0.719 0.452 0.690
O 2i 0.901 0.797 0.658
O 2i 0.989 0.898 0.164
O 2i 0.047 0.833 0.913
O 2i 0.457 0.641 0.154
O 2i 0.642 0.716 0.761
O 2i 0.413 0.582 0.812
O 2i 0.330 0.125 0.712
O 2i 0.073 0.524 0.916
O 2i 0.234 0.894 0.784
O 2i 0.100 0.656 0.717
O 2i 0.860 0.072 0.586
O 2i 0.745 0.631 0.947
O 2i 0.200 0.763 0.214
O 2i 0.211 0.324 0.740
O 2i 0.059 0.616 0.418
O 2i 0.385 0.258 0.583
O 2i 0.716 0.501 0.486
O 2i 0.620 0.259 0.452
O 2i 0.679 0.991 0.708
O 2i 0.591 0.816 0.982
Cr has 6 O at 1.94–2.05 Å; Ga has 4 or 5 O at 1.80–1.96 Å; S has 4 O at 1.42–1.52 Å.

The lowest states of the two searches for Cr3GaS5O21, in the potential:
group  atoms  Å³/atom  meV/atom
P1        60    13.42       0.0
P1        60    13.39       2.8
P1        60    12.55       4.8
P1        60    12.55       4.8
P1        60    13.03       6.9
P1        60    12.33       7.4
P1        60    12.33       7.4
P1        60    12.26       8.4
P1        60    12.26       8.4
P1        60    12.24       8.6
P1        60    12.20       8.7
P1        60    12.54      11.4

The lowest of them:
P1; a 7.853, b 9.310, c 12.310, α 69.8, β 85.1, γ 72.4
Cr 0.358 0.717 0.822
Cr 0.575 0.331 0.631
Cr 0.698 0.686 0.467
Cr 0.630 0.288 0.145
Cr 0.083 0.778 0.177
Cr 0.354 0.576 0.447
Ga 0.144 0.178 0.884
Ga 0.264 0.223 0.524
S 0.451 0.027 0.764
S 0.035 0.519 0.333
S 0.988 0.907 0.906
S 0.598 0.278 0.403
S 0.440 0.583 0.101
S 0.480 0.417 0.870
S 0.324 0.856 0.540
S 0.067 0.149 0.133
S 0.935 0.390 0.660
S 0.694 0.912 0.268
O 0.485 0.447 0.356
O 0.819 0.895 0.889
O 0.295 0.514 0.884
O 0.122 0.869 0.821
O 0.025 0.310 0.580
O 0.517 0.856 0.786
O 0.295 0.096 0.685
O 0.122 0.634 0.355
O 0.560 0.543 0.530
O 0.069 0.801 0.021
O 0.975 0.075 0.900
O 0.382 0.435 0.133
O 0.378 0.059 0.873
O 0.575 0.542 0.821
O 0.113 0.206 0.215
O 0.257 0.790 0.465
O 0.149 0.355 0.375
O 0.517 0.840 0.525
O 0.023 0.575 0.207
O 0.707 0.257 0.502
O 0.709 0.242 0.309
O 0.406 0.687 0.981
O 0.565 0.300 0.979
O 0.292 0.765 0.660
O 0.224 0.027 0.508
O 0.059 0.362 0.757
O 0.483 0.170 0.442
O 0.872 0.565 0.604
O 0.592 0.100 0.715
O 0.580 0.802 0.307
O 0.637 0.513 0.120
O 0.823 0.874 0.181
O 0.470 0.341 0.786
O 0.140 0.972 0.163
O 0.149 0.221 0.017
O 0.790 0.322 0.711
O 0.344 0.382 0.559
O 0.792 0.878 0.376
O 0.580 0.076 0.216
O 0.861 0.539 0.387
O 0.874 0.193 0.108
O 0.351 0.681 0.172
Cr has 5 or 6 O at 1.87–2.13 Å; Ga has 4 or 6 O at 1.82–2.02 Å; S has 4 O at 1.41–1.54 Å.

The lowest states of the two searches for CrGaS5O18, in the potential:
group  atoms  Å³/atom  meV/atom
P1        50    12.60       0.0
P1        50    12.65       2.4
P1        50    12.67       3.2
P1        50    12.69       3.8
P1        50    12.06       7.2
P1        50    12.12      12.4
P1        50    13.47      13.5
P1        50    13.53      14.3
P1        50    13.51      15.6
P1        50    13.52      16.8
P1        50    14.16      17.4
P1        50    13.47      17.8

The lowest of them:
P1; a 8.294, b 8.694, c 8.869, α 80.2, β 89.4, γ 89.3
Cr 0.467 0.831 0.245
Cr 0.600 0.409 0.804
Ga 0.266 0.822 0.727
Ga 0.221 0.267 0.155
S 0.922 0.954 0.810
S 0.166 0.972 0.388
S 0.851 0.703 0.273
S 0.357 0.572 0.529
S 0.567 0.174 0.308
S 0.815 0.326 0.118
S 0.345 0.586 0.030
S 0.917 0.288 0.638
S 0.381 0.086 0.921
S 0.673 0.772 0.714
O 0.886 0.077 0.675
O 0.247 0.890 0.272
O 0.188 0.144 0.337
O 0.537 0.006 0.339
O 0.846 0.617 0.422
O 0.002 0.930 0.402
O 0.246 0.644 0.633
O 0.711 0.790 0.212
O 0.030 0.313 0.749
O 0.463 0.970 0.035
O 0.301 0.015 0.805
O 0.582 0.242 0.439
O 0.505 0.797 0.748
O 0.954 0.007 0.948
O 0.464 0.698 0.445
O 0.741 0.173 0.222
O 0.259 0.948 0.531
O 0.755 0.863 0.841
O 0.983 0.285 0.121
O 0.447 0.497 0.940
O 0.256 0.711 0.936
O 0.732 0.840 0.570
O 0.751 0.335 0.664
O 0.221 0.480 0.111
O 0.249 0.167 0.991
O 0.957 0.301 0.482
O 0.986 0.712 0.175
O 0.466 0.464 0.629
O 0.268 0.495 0.429
O 0.720 0.609 0.770
O 0.462 0.256 0.187
O 0.766 0.459 0.181
O 0.499 0.198 0.847
O 0.029 0.840 0.759
O 0.441 0.647 0.143
O 0.751 0.322 0.966
Cr has 6 O at 1.91–2.07 Å; Ga has 5 or 6 O at 1.80–2.02 Å; S has 3 or 4 O at 1.40–1.64 Å.
